# HSE06 under pressure for F2-1: K2Na5Li19Cu4Ag2Cl32

Its self-consistent runs, the preliminary ones and those for corrections included. Energies and band edges depend on the cutoff and k-points, and different programs and functionals share no zero. A gap that is reported also takes in k-points off these meshes
| Program | Functional | Cutoff (eV) | Cell | Å³/atom | k-points | Energy (eV) | Band edges on its mesh (eV) | Pressure (GPa) | Largest force (eV/Å) |
| --- | --- | --- | --- | --- | --- | --- | --- | --- | --- |
| Our DFT code | r2scan+rvv10 | 500 | K2Na5Li19Ag2Cu4Cl32 | 18.654 | 23 | −90911.25353 | 4.9517 7.3450 | 0.046 | 0.0015 |
| Our DFT code | r2scan+rvv10 | 500 | K2Na5Li19Ag2Cu4Cl32 | 18.841 | 23 | −90911.23733 | 4.8402 7.2450 | −0.243 | 0.0011 |
| Our DFT code | r2scan+rvv10 | 500 | K2Na5Li19Ag2Cu4Cl32 | 18.841 | 23 | −90911.23328 | 4.8603 7.2350 | −0.302 | 0.0011 |
| Our DFT code | r2scan+rvv10 | 500 | K2Na5Li19Ag2Cu4Cl32 | 18.841 | 23 | −90911.24335 | 4.8378 7.1793 | −0.240 | 0.0010 |
| Our DFT code | r2scan+rvv10 | 500 | K2Na5Li19Ag2Cu4Cl32 | 18.654 | 23 | −90911.24144 | 4.9506 7.3555 | 0.031 | 0.0015 |
| Our DFT code | r2scan+rvv10 | 500 | K2Na5Li19Ag2Cu4Cl32 | 18.654 | 23 | −90911.24181 | 4.9655 7.3749 | 0.066 | 0.0013 |
| Our DFT code | r2scan+rvv10 | 500 | K2Na5Li19Ag2Cu4Cl32 | 18.654 | 23 | −90911.24106 | 4.9574 7.3456 | 0.019 | 0.0008 |
| Our DFT code | r2scan+rvv10 | 500 | K2Na5Li19Ag2Cu4Cl32 | 18.285 | 23 | −90911.19958 | 5.1760 7.6106 | 0.693 | 0.0022 |
| Our DFT code | r2scan+rvv10 | 500 | K2Na5Li19Ag2Cu4Cl32 | 19.031 | 23 | −90911.21626 | 4.7375 7.0866 | −0.534 | 0.0015 |
| Our DFT code | hse06 | 500 | K2Na5Li19Ag2Cu4Cl32 | 18.654 | 3 | −90753.55504 | 3.8268 7.6278 |  |  |
| Our DFT code | r2scan+rvv10 | 500 | K2Na5Li19Ag2Cu4Cl32 | 18.285 | 7 | −90911.19950 | 5.1754 7.6106 |  |  |
| Our DFT code | r2scan+rvv10 | 500 | K2Na5Li19Ag2Cu4Cl32 | 18.654 | 7 | −90911.25349 | 4.9513 7.3450 |  |  |
| Our DFT code | r2scan+rvv10 | 500 | K2Na5Li19Ag2Cu4Cl32 | 19.031 | 7 | −90911.21619 | 4.7373 7.0866 |  |  |
| Our DFT code | hse06 | 500 | K2Na5Li19Ag2Cu4Cl32 | 18.285 | 3 | −90753.31625 | 4.0473 7.8758 |  |  |
| Our DFT code | hse06 | 500 | K2Na5Li19Ag2Cu4Cl32 | 18.654 | 3 | −90753.56582 | 3.8264 7.6127 |  |  |
| Our DFT code | hse06 | 500 | K2Na5Li19Ag2Cu4Cl32 | 19.031 | 3 | −90753.72838 | 3.6141 7.3569 |  |  |
